# Powder patterns and thermal motion: VBSO3, polymorph S65

DFT here is VASP in r²SCAN+rVV10.

The nominal charges in VBSO3 are V +5, B +3, S -2 and O -2.

Conventional cell of polymorph S65 at 300 K, from DFT's static cell and the learned potential's expansion by zero-point and thermal motion together
| Space group | a (Å) | b | c | α (°) | β | γ |
| --- | --- | --- | --- | --- | --- | --- |
| P-1 | 5.400 | 6.126 | 10.829 | 82.3 | 79.5 | 70.4 |

Its highest X-ray peaks from 2θ = 3.1° to 70°, simulated for a wavelength of 1.5406 Å and lines 0.12° wide, each given by the reflection that adds the most at its top, and how far the learned potential's own cell would shift that
| h k l | d (Å) | 2θ (°) | Peak's height (highest = 100) | Shift in 2θ (°) |
| --- | --- | --- | --- | --- |
| 0 0 1 | 10.615 | 8.32 | 46 | −0.05 |
| 0 1 1 | 5.235 | 16.92 | 100 | 0.53 |
| 1 0 1 | 4.829 | 18.36 | 91 | −0.38 |
| 1 0 2 | 3.952 | 22.48 | 50 | −0.66 |
| 0 0 3 | 3.538 | 25.15 | 49 | −0.14 |
| 1 2 −1 | 2.713 | 32.98 | 60 | −0.73 |

Mean square displacements in S65 at 300 K, in the learned potential (Å²)
| B | O | S | V |
| --- | --- | --- | --- |
| 0.0078 | 0.0113 | 0.0161 | 0.0065 |

Limits and warnings
Texture, absorption, anomalous scattering and diffuse scattering are left out.
The neutron pattern is the nuclei's alone, with no magnetic lines.
Neutrons are strongly absorbed by natural B, and that absorption is left out.
No separate long-range electric term is added to the phonons, so the splitting of longitudinal from transverse optical modes is missing at Γ and rough near it.
